# A shear to the peak of the stress for F1-1: K5Mn5Se3Br9

Its self-consistent runs, the preliminary ones and those for corrections included. Energies and band edges depend on the cutoff and k-points, and different programs and functionals share no zero. A gap that is reported also takes in k-points off these meshes
| Program | Functional | Cutoff (eV) | Cell | Å³/atom | k-points | Energy (eV) | Band edges on its mesh (eV) | Pressure (GPa) | Largest force (eV/Å) |
| --- | --- | --- | --- | --- | --- | --- | --- | --- | --- |
| Our DFT code | r2scan+rvv10 (spin) | 500 | K5Mn5Se3Br9 | 29.639 | 9 | −68809.59478 | 4.5850 6.5078 | −0.283 | 0.1834 |
| Our DFT code | r2scan+rvv10 (spin) | 500 | K5Mn5Se3Br9 | 29.414 | 9 | −68809.61950 | 4.7110 6.6001 | −0.004 | 0.0103 |
| Our DFT code | r2scan+rvv10 (spin) | 500 | K5Mn5Se3Br9 | 29.414 | 20 | −68809.61963 | 4.7110 6.6002 | −0.004 | 0.0104 |
| Our DFT code | r2scan+rvv10 (spin) | 500 | K5Mn5Se3Br9 | 29.414 | 14 | −68809.61665 | 4.7106 6.5923 | −0.023 | 0.0006 |
| Our DFT code | r2scan+rvv10 (spin) | 500 | K5Mn5Se3Br9 | 29.708 | 14 | −68809.60813 | 4.6211 6.5119 | −0.239 | 0.0017 |
| Our DFT code | r2scan+rvv10 (spin) | 500 | K5Mn5Se3Br9 | 29.708 | 14 | −68809.60768 | 4.5659 6.5047 | −0.262 | 0.0015 |
| Our DFT code | r2scan+rvv10 (spin) | 500 | K5Mn5Se3Br9 | 29.708 | 14 | −68809.60826 | 4.6277 6.5112 | −0.237 | 0.0017 |
| Our DFT code | r2scan+rvv10 (spin) | 500 | K5Mn5Se3Br9 | 29.382 | 14 | −68809.61673 | 4.7187 6.6015 | 0.001 | 0.0018 |
| Our DFT code | r2scan+rvv10 (spin) | 500 | K5Mn5Se3Br9 | 29.287 | 14 | −68809.57468 | 4.7449 6.6094 | 0.052 | 0.0007 |
| Our DFT code | r2scan+rvv10 (spin) | 500 | K5Mn5Se3Br9 | 29.354 | 14 | −68809.57496 | 4.7208 6.5891 | −0.002 | 0.0013 |
| Our DFT code | r2scan+rvv10 (spin) | 500 | K5Mn5Se3Br9 | 29.352 | 14 | −68809.57497 | 4.7223 6.5896 | 0.000 | 0.0012 |
| Our DFT code | r2scan+rvv10 (spin) | 500 | K5Mn5Se3Br9 | 29.312 | 14 | −68809.45927 | 4.7414 6.5756 | 0.079 | 0.0016 |
| Our DFT code | r2scan+rvv10 (spin) | 500 | K5Mn5Se3Br9 | 29.412 | 14 | −68809.46039 | 4.7175 6.5459 | 0.013 | 0.0018 |
| Our DFT code | r2scan+rvv10 (spin) | 500 | K5Mn5Se3Br9 | 29.431 | 14 | −68809.46043 | 4.7118 6.5407 | 0.000 | 0.0015 |
| Our DFT code | r2scan+rvv10 (spin) | 500 | K5Mn5Se3Br9 | 29.510 | 14 | −68809.35335 | 4.7236 6.5357 | −0.038 | 0.0011 |
| Our DFT code | r2scan+rvv10 (spin) | 500 | K5Mn5Se3Br9 | 29.466 | 14 | −68809.35388 | 4.7500 6.5500 | 0.001 | 0.0018 |
| Our DFT code | r2scan+rvv10 (spin) | 500 | K5Mn5Se3Br9 | 29.468 | 14 | −68809.35396 | 4.7500 6.5493 | −0.000 | 0.0016 |
| Our DFT code | r2scan+rvv10 (spin) | 500 | K5Mn5Se3Br9 | 29.392 | 14 | −68809.52337 | 4.7122 6.5647 | −0.017 | 0.0015 |
| Our DFT code | r2scan+rvv10 (spin) | 500 | K5Mn5Se3Br9 | 29.369 | 14 | −68809.52341 | 4.7178 6.5716 | −0.001 | 0.0008 |
| Our DFT code | r2scan+rvv10 (spin) | 500 | K5Mn5Se3Br9 | 29.471 | 14 | −68809.40048 | 4.7241 6.5279 | 0.025 | 0.0014 |
| Our DFT code | r2scan+rvv10 (spin) | 500 | K5Mn5Se3Br9 | 29.511 | 14 | −68809.40081 | 4.7150 6.5172 | −0.001 | 0.0011 |
| Our DFT code | r2scan+rvv10 (spin) | 500 | K5Mn5Se3Br9 | 29.400 | 14 | −68809.49262 | 4.7131 6.5559 | −0.005 | 0.0009 |
| Our DFT code | r2scan+rvv10 (spin) | 500 | K5Mn5Se3Br9 | 29.393 | 14 | −68809.49262 | 4.7146 6.5582 | −0.001 | 0.0008 |
| Our DFT code | r2scan+rvv10 (spin) | 500 | K5Mn5Se3Br9 | 29.471 | 14 | −68809.42920 | 4.7137 6.5270 | 0.007 | 0.0013 |
| Our DFT code | r2scan+rvv10 (spin) | 500 | K5Mn5Se3Br9 | 29.481 | 14 | −68809.42921 | 4.7105 6.5241 | −0.000 | 0.0009 |
